# Thermoelectric transport: Be6Si2SeCl24, polymorph S10

The nominal charges in Be6Si2SeCl24 are Be +2, Si +4, Se +4 and Cl -1.

Seebeck coefficient from the bands alone at 300 K, by net doping, for S10 with a gap of 5.44 eV, in μV/K (VASP, r²SCAN without spin–orbit coupling; BoltzTraP2; ± is the largest change with a tenth of the k-points left out)
| State | Carriers | 10¹⁸ per cm³ | 10¹⁹ | 10²⁰ | 10¹⁹, with the rate following the density of states |
| --- | --- | --- | --- | --- | --- |
| S10 | holes (too heavy for band transport) | +688 | +489 ± 1 | +289 | +509 |

Flat bands
The electrons of S10 have a mass over 30, so a band's Seebeck coefficient doesn't apply to them.

No power factor or zT
Neither is given for holes and electrons, since their scattering wasn't calculated.
